# Phonons of Nb3VS6 in DFT: TaTi4NbVPS16Cl4

Calculated with VASP (r²SCAN+rVV10) and phonopy.

## The displacements

| Run | Atom | Displacement (Å) | Energy above the undisplaced cell (meV) | Restoring force over displacement (eV/Å²) | Electronic steps |
| --- | --- | --- | --- | --- | --- |
| 1 | S 1 | −0.0173 −0.0100 0.0000 | 2.49 | 12.105 | 28 |
| 2 | S 1 | −0.0173 0.0100 0.0000 | 2.51 | 12.324 | 28 |
| 3 | S 1 | 0.0000 0.0000 −0.0200 | 2.80 | 13.098 | 28 |
| 4 | V 37 | −0.0110 −0.0064 −0.0154 | 2.55 | 12.407 | 28 |
| 5 | Nb 43 | −0.0110 −0.0064 −0.0154 | 4.34 | 21.488 | 27 |
| 6 | Nb 55 | −0.0110 −0.0064 −0.0154 | 4.19 | 20.596 | 28 |
| 7 | S 1 | 0.0173 0.0100 0.0000 | 2.46 | 12.003 | 28 |
| 8 | S 1 | 0.0173 −0.0100 0.0000 | 2.53 | 12.193 | 27 |
| 9 | S 1 | 0.0000 0.0000 0.0200 | 2.69 | 13.598 | 28 |
| 10 | V 37 | 0.0110 0.0064 0.0154 | 2.55 | 12.401 | 28 |
| 11 | Nb 43 | 0.0110 0.0064 0.0154 | 4.36 | 21.383 | 28 |
| 12 | Nb 55 | 0.0110 0.0064 0.0154 | 4.18 | 20.590 | 28 |

## The run that the report quotes

```
DAV:  21    -0.929525382057E+03   -0.80908E-04   -0.90253E-04 28336   0.507E-02    0.384E-02
DAV:  22    -0.929525442227E+03   -0.60170E-04   -0.44017E-04 20616   0.329E-02    0.435E-02
DAV:  23    -0.929525466842E+03   -0.24615E-04   -0.22850E-04 16736   0.279E-02    0.186E-02
DAV:  24    -0.929525478479E+03   -0.11637E-04   -0.12002E-04 16312   0.236E-02    0.466E-03
DAV:  25    -0.929525484358E+03   -0.58790E-05   -0.63199E-05 16116   0.199E-02    0.368E-03
DAV:  26    -0.929525488130E+03   -0.37723E-05   -0.33517E-05 16056   0.162E-02    0.109E-03
DAV:  27    -0.929525489880E+03   -0.17497E-05   -0.17838E-05 15860   0.121E-02
   1 F= -.92952549E+03 E0= -.92952076E+03  d E =-.945717E-02  mag=    12.1508
```

```
  FREE ENERGIE OF THE ION-ELECTRON SYSTEM (eV)
  ---------------------------------------------------
  free  energy   TOTEN  =      -929.52548988 eV

  energy  without entropy=     -929.51603271  energy(sigma->0) =     -929.52076129
 POSITION                                       TOTAL-FORCE (eV/Angst)
 -----------------------------------------------------------------------------------
     -6.75218     -1.65988     -7.64285        -0.009522     -0.005433     -0.013895
     -9.64307      3.34731     -7.64285         0.000292      0.000362      0.002829
    -12.53397     -1.65988     -7.64285        -0.003020      0.001638     -0.000371
     -9.64091     -0.01043     -7.64285        -0.031021      0.027605     -0.044360
     -3.85911     -0.01043     -7.64285        -0.002565     -0.000095      0.003220
    -15.42270     -0.01043     -7.64285         0.002156      0.000612      0.001527
     -9.62500     -3.33687     -7.64285        -0.053267     -0.078471     -0.077430
    -12.51590      1.67031     -7.64285         0.000104     -0.001002      0.002182
     -6.73410      1.67031     -7.64285         0.001177     -0.002009      0.002976
     -4.82949     -1.67031     -1.56630        -0.000606      0.000799      0.003535
     -7.72039      3.33687     -1.56630        -0.001033      0.000865      0.003490
    -10.61129     -1.67031     -1.56630        -0.000121      0.000809      0.004563
    -15.42270      0.01043     -4.51025         0.001372      0.002247     -0.006422
     -9.64091      0.01043     -4.51025         0.002081     -0.042647     -0.058897
     -3.85911      0.01043     -4.51025        -0.003304     -0.000831     -0.005587
     -7.70231     -3.34731     -1.56630        -0.000742     -0.000922      0.005148
    -10.59321      1.65988     -1.56630        -0.000882     -0.000723      0.003859
     -4.81142      1.65988     -1.56630         0.000045     -0.000993      0.003590
    -13.48628      0.01043     -1.56630         0.001295     -0.000329      0.003984
     -7.70448      0.01043     -1.56630         0.000928     -0.000069      0.005210
     -1.92268      0.01043     -1.56630         0.001452      0.000290      0.002898
     -7.72039     -3.33687    -10.58680        -0.000516     -0.001589     -0.002980
    -10.61129      1.67031    -10.58680        -0.000519     -0.001207     -0.004156
     -4.82949      1.67031    -10.58680        -0.000343     -0.001019     -0.003757
     -7.70448     -0.01043    -10.58680         0.001472      0.001118     -0.002828
     -1.92268     -0.01043    -10.58680         0.001234      0.000079     -0.004633
    -13.48628     -0.01043    -10.58680         0.001289      0.000029     -0.003866
     -6.73410     -1.67031     -4.51025        -0.088738     -0.009946     -0.084241
     -9.62500      3.33687     -4.51025         0.000524      0.000834     -0.006501
    -12.51590     -1.67031     -4.51025        -0.001686      0.002668     -0.003979
    -12.53397      1.65988     -4.51025         0.000974     -0.001055     -0.005067
     -6.75218      1.65988     -4.51025         0.001048     -0.005467     -0.009182
     -9.64307     -3.34731     -4.51025        -0.003844     -0.005505     -0.026604
    -10.59321     -1.65988    -10.58680        -0.000887      0.000753     -0.003076
     -4.81142     -1.65988    -10.58680        -0.000814      0.000995     -0.003886
     -7.70231      3.34731    -10.58680        -0.000795      0.001052     -0.003780
     -5.78180     -3.33812     -3.03828        -0.002809      0.003105     -0.001787
     -8.67269      1.66906     -3.03828         0.002081     -0.003210      0.001395
     -2.89090      1.66906     -3.03828        -0.002727      0.002034      0.002222
     -8.67269     -1.66906     -9.11483         0.002520      0.001305     -0.022838
     -2.89090     -1.66906     -9.11483        -0.000189     -0.000082      0.000655
     -5.78180      3.33812     -9.11483        -0.000368     -0.000181     -0.000025
     -8.68371     -1.67542     -6.06458         0.222563      0.130182      0.344122
     -2.89090     -1.66906     -6.04915        -0.003117     -0.001580      0.001100
     -5.78180      3.33812     -6.04915        -0.002898     -0.001916      0.001004
     -5.78180     -3.33812    -12.12570        -0.000177      0.000395     -0.000225
     -8.67269      1.66906    -12.12570        -0.000088     -0.000594     -0.000092
     -2.89090      1.66906    -12.12570         0.000105      0.000079     -0.000605
     -5.78180     -3.33812     -6.10396        -0.000280     -0.003238      0.000880
     -8.67269      1.66906     -6.10396        -0.001631     -0.005305      0.002840
     -2.89090      1.66906     -6.10396        -0.008222     -0.010577     -0.001500
     -8.67269     -1.66906     -0.02741        -0.000677     -0.000379     -0.004879
     -2.89090     -1.66906     -0.02741         0.000073     -0.000277     -0.001177
     -5.78180      3.33812     -0.02741         0.000371      0.000094     -0.000819
     -5.78180     -0.00000     -6.07655        -0.004106      0.000076      0.002586
      0.00000      0.00000     -6.07655        -0.005477      0.000219      0.003042
    -11.56359     -0.00000     -6.07655        -0.007597      0.006549      0.002449
     -5.78180     -0.00000      0.00000        -0.000486     -0.000415     -0.000654
      0.00000      0.00000      0.00000        -0.000181      0.000394     -0.000522
    -11.56359     -0.00000      0.00000         0.000099     -0.000122     -0.000682
 -----------------------------------------------------------------------------------
    total drift:                               -0.000472     -0.000226     -0.000123
```

## Frequencies at the wave vectors that the supercell holds, in THz

(0.333, 0.333, 0.000): 3.53 3.84 3.84 4.10 4.20 4.20 4.36 4.38 4.38 4.55 4.55 5.25 5.47 5.64 5.65 5.65 5.89 5.89 6.04 6.59 6.59 7.21 7.56 7.56 8.79 8.79 8.88 8.97 8.97 9.10 9.12 9.49 9.68 9.68 9.92 9.92 10.16 10.16 10.19 10.19 10.47 10.47 10.49 10.50 10.52 10.52 10.55 10.80 11.33 11.33 11.37 11.53 11.53 11.59 11.68 11.98 12.01 12.01 12.19 12.19
